# A search for the first reaction for S12: Ba4Ti3Si3

Its self-consistent runs, the preliminary ones and those for corrections included. Energies and band edges depend on the cutoff and k-points, and different programs and functionals share no zero
| Program | Functional | Cutoff (eV) | Cell | Å³/atom | k-points | Energy (eV) | Pressure (GPa) | Largest force (eV/Å) |
| --- | --- | --- | --- | --- | --- | --- | --- | --- |
| VASP | r2scan+rvv10 (spin) | 500 | Ba8Si4 | 38.912 | 6 | −259.13269 |  | 0.0462 |
| VASP | r2scan+rvv10 | 600 | Ba8Si4 | 37.783 | 6 | −259.18493 | 0.032 | 0.0143 |
| VASP | r2scan+rvv10 | 600 | Ba8Si4 | 37.783 | 16 | −259.22692 | 0.014 | 0.0170 |
| VASP | r2scan+rvv10 (spin) | 500 | Ti10Si6 | 15.362 | 9 | −214.09353 |  | 0.0732 |
| VASP | r2scan+rvv10 (spin) | 600 | Ti10Si6 | 15.239 | 9 | −214.31697 | 0.028 | 0.0007 |
| VASP | r2scan+rvv10 (spin) | 600 | Ti10Si6 | 15.239 | 9 | −214.31675 | −0.006 | 0.0008 |
| VASP | r2scan+rvv10 (spin) | 500 | Ti10Si6 | 15.239 | 20 | −214.13847 |  | 0.0245 |
| VASP | r2scan+rvv10 | 500 | Ti10Si6 | 15.239 | 20 | −214.13689 |  | 0.0221 |
| VASP | r2scan+rvv10 | 600 | Ti10Si6 | 15.239 | 30 | −214.30280 | 0.063 | 0.0142 |
| VASP | r2scan+rvv10 (spin) | 500 | Mg4O8 | 9.434 | 8 | −85.56784 |  | 0.1088 |
| VASP | r2scan+rvv10 | 600 | Mg4O8 | 9.289 | 6 | −85.58660 | 0.085 | 0.0065 |
| VASP | r2scan+rvv10 | 600 | Mg4O8 | 9.289 | 22 | −85.58614 | 0.089 | 0.0067 |
| VASP | r2scan+rvv10 (spin) | 500 | Mg1O1 | 9.263 | 16 | −15.89598 |  | 0.0000 |
| VASP | r2scan+rvv10 | 600 | Mg1O1 | 9.173 | 16 | −15.89379 | 0.041 | 0.0000 |
| VASP | r2scan+rvv10 | 600 | Mg1O1 | 9.173 | 47 | −15.89402 | 0.042 | 0.0000 |
| VASP | r2scan+rvv10 (spin) | 500 | Mg12O12 | 9.341 | 7 | −189.66485 |  | 0.0317 |
| VASP | r2scan+rvv10 | 600 | Mg12O12 | 9.227 | 6 | −189.64492 | 0.024 | 0.0032 |
| VASP | r2scan+rvv10 | 600 | Mg12O12 | 9.227 | 14 | −189.64770 | 0.016 | 0.0028 |
| VASP | r2scan+rvv10 (spin) | 500 | Mg8O8 | 9.372 | 8 | −126.07959 |  | 0.0653 |
| VASP | r2scan+rvv10 | 600 | Mg8O8 | 9.251 | 8 | −126.07333 | 0.035 | 0.0068 |
| VASP | r2scan+rvv10 | 600 | Mg8O8 | 9.251 | 21 | −126.07379 | 0.034 | 0.0066 |
| VASP | r2scan+rvv10 (spin) | 500 | Ba5Mg1 | 57.258 | 6 | −140.90155 |  | 0.1268 |
| VASP | r2scan+rvv10 (spin) | 600 | Ba5Mg1 | 57.751 | 9 | −140.92329 | −0.003 | 0.0102 |
| VASP | r2scan+rvv10 | 500 | Ba5Mg1 | 57.751 | 15 | −140.70808 |  | 0.0597 |
| VASP | r2scan+rvv10 (spin) | 500 | Ba5Mg1 | 57.751 | 15 | −140.90488 |  | 0.0359 |
| VASP | r2scan+rvv10 (spin) | 500 | Ba10Mg2 | 57.751 | 10 | −281.46915 |  | 0.0592 |
| VASP | r2scan+rvv10 (spin) | 500 | Ba5Mg1 | 57.751 | 20 | −140.90050 |  | 0.0165 |
| VASP | r2scan+rvv10 (spin) | 500 | Ba10Mg2 | 57.751 | 12 | −281.77843 |  | 0.0479 |
| VASP | r2scan+rvv10 (spin) | 500 | Ba5Mg1 | 57.751 | 18 | −140.90698 |  | 0.0241 |
| VASP | r2scan+rvv10 (spin) | 500 | Ba10Mg2 | 57.751 | 15 | −281.41622 |  | 0.0579 |
| VASP | r2scan+rvv10 (spin) | 600 | Ba5Mg1 | 57.751 | 30 | −140.91798 | 0.026 | 0.0314 |
| VASP | r2scan+rvv10 (spin) | 500 | Ba4Mg8 | 34.560 | 6 | −142.82924 |  | 0.0403 |
| VASP | r2scan+rvv10 (spin) | 600 | Ba4Mg8 | 33.324 | 8 | −142.72686 | 0.016 | 0.0040 |
| VASP | r2scan+rvv10 (spin) | 600 | Ba4Mg8 | 33.323 | 8 | −142.72686 | 0.017 | 0.0039 |
| VASP | r2scan+rvv10 | 600 | Ba4Mg8 | 33.324 | 21 | −142.84449 | 0.033 | 0.0430 |
| VASP | r2scan+rvv10 | 600 | Ba4Mg8 | 33.412 | 21 | −142.86534 | −0.021 | 0.0038 |
| VASP | r2scan+rvv10 (spin) | 500 | Ba12Si4O4 | 30.690 | 5 | −414.87336 |  | 0.0496 |
| VASP | r2scan+rvv10 | 600 | Ba12Si4O4 | 30.442 | 5 | −414.90415 | 0.022 | 0.0095 |
| VASP | r2scan+rvv10 | 600 | Ba12Si4O4 | 30.442 | 12 | −414.97317 | 0.007 | 0.0262 |
